# A pull to the peak of the stress for S1: Be3V3Cu2IO12

Its self-consistent runs, the preliminary ones and those for corrections included. Energies and band edges depend on the cutoff and k-points, and different programs and functionals share no zero. A gap that is reported also takes in k-points off these meshes
| Program | Functional | Cutoff (eV) | Cell | Å³/atom | k-points | Energy (eV) | Band edges on its mesh (eV) | Pressure (GPa) | Largest force (eV/Å) |
| --- | --- | --- | --- | --- | --- | --- | --- | --- | --- |
| Our DFT code | r2scan+rvv10 (spin) | 500 | Cu4Be6V6O24I2 | 13.479 | 10 | −73297.25242 | 4.7541 5.7300 | −0.076 | 0.0539 |
| Our DFT code | r2scan+rvv10 (spin) | 500 | Cu4Be6V6O24I2 | 13.482 | 15 | −73297.25467 | 4.7450 5.7108 | −0.006 | 0.0058 |
| Our DFT code | r2scan+rvv10 (spin) | 500 | Cu4Be6V6O24I2 | 13.482 | 28 | −73297.25446 | 4.7553 5.7108 | −0.005 | 0.0058 |
| Our DFT code | r2scan+rvv10 (spin) | 500 | Cu4Be6V6O24I2 | 13.541 | 24 | −73297.23598 | 4.6912 5.6338 | −0.307 | 0.0018 |
| Our DFT code | r2scan+rvv10 (spin) | 500 | Cu4Be6V6O24I2 | 13.680 | 24 | −73297.21726 | 4.5373 5.4758 | −0.980 | 0.0011 |
| Our DFT code | r2scan+rvv10 (spin) | 500 | Cu4Be6V6O24I2 | 13.674 | 24 | −73297.21737 | 4.5611 5.5057 | −0.915 | 0.0010 |
| Our DFT code | r2scan+rvv10 (spin) | 500 | Cu4Be6V6O24I2 | 13.540 | 24 | −73297.22745 | 4.6984 5.6299 | −0.313 | 0.0009 |
| Our DFT code | r2scan+rvv10 (spin) | 500 | Cu4Be6V6O24I2 | 13.548 | 24 | −73297.23647 | 4.6840 5.6248 | −0.344 | 0.0008 |
| Our DFT code | r2scan+rvv10 (spin) | 500 | Cu4Be6V6O24I2 | 13.736 | 24 | −73296.97212 | 4.5000 5.3419 | −1.296 | 0.0014 |
| Our DFT code | r2scan+rvv10 (spin) | 500 | Cu4Be6V6O24I2 | 13.744 | 24 | −73296.97217 | 4.4931 5.3348 | −1.329 | 0.0012 |
| Our DFT code | r2scan+rvv10 (spin) | 500 | Cu4Be6V6O24I2 | 13.989 | 24 | −73296.19254 | 4.1893 4.8307 | −2.164 | 0.0079 |
| Our DFT code | r2scan+rvv10 (spin) | 500 | Cu4Be6V6O24I2 | 14.036 | 24 | −73296.19418 | 4.1471 4.7861 | −2.355 | 0.0084 |
| Our DFT code | r2scan+rvv10 (spin) | 500 | Cu4Be6V6O24I2 | 14.313 | 24 | −73295.91017 | 4.1072 4.6686 | −0.036 | 0.0071 |
| Our DFT code | r2scan+rvv10 (spin) | 500 | Cu4Be6V6O24I2 | 14.633 | 24 | −73296.02461 | 3.8861 4.4175 | −1.040 | 0.0091 |
| Our DFT code | r2scan+rvv10 (spin) | 500 | Cu4Be6V6O24I2 | 14.743 | 24 | −73296.04026 | 3.8168 4.3319 | −1.342 | 0.0085 |
| Our DFT code | r2scan+rvv10 (spin) | 500 | Cu4Be6V6O24I2 | 14.743 | 24 | −73296.04093 | 3.8176 4.3303 | −1.343 | 0.0068 |
| Our DFT code | r2scan+rvv10 (spin) | 500 | Cu4Be6V6O24I2 | 13.892 | 24 | −73296.63528 | 4.3359 5.0857 | −1.947 | 0.0055 |
| Our DFT code | r2scan+rvv10 (spin) | 500 | Cu4Be6V6O24I2 | 14.177 | 24 | −73296.13302 | 4.2041 4.7447 | 0.470 | 0.0038 |
| Our DFT code | r2scan+rvv10 (spin) | 500 | Cu4Be6V6O24I2 | 14.502 | 24 | −73296.25187 | 3.9822 4.4867 | −0.574 | 0.0070 |
| Our DFT code | r2scan+rvv10 (spin) | 500 | Cu4Be6V6O24I2 | 14.603 | 24 | −73296.26546 | 3.9208 4.4109 | −0.860 | 0.0050 |
| Our DFT code | r2scan+rvv10 (spin) | 500 | Cu4Be6V6O24I2 | 14.600 | 24 | −73296.26586 | 3.9239 4.4130 | −0.846 | 0.0038 |
| Our DFT code | r2scan+rvv10 (spin) | 500 | Cu4Be6V6O24I2 | 13.965 | 24 | −73296.42554 | 4.2480 4.9450 | −2.184 | 0.0065 |
| Our DFT code | r2scan+rvv10 (spin) | 500 | Cu4Be6V6O24I2 | 14.107 | 24 | −73296.20895 | 4.2567 4.7825 | 0.729 | 0.0062 |
| Our DFT code | r2scan+rvv10 (spin) | 500 | Cu4Be6V6O24I2 | 14.437 | 24 | −73296.32795 | 4.0301 4.5202 | −0.370 | 0.0081 |
| Our DFT code | r2scan+rvv10 (spin) | 500 | Cu4Be6V6O24I2 | 14.522 | 24 | −73296.33991 | 3.9815 4.4561 | −0.600 | 0.0061 |
| Our DFT code | r2scan+rvv10 (spin) | 500 | Cu4Be6V6O24I2 | 14.523 | 24 | −73296.34028 | 3.9820 4.4554 | −0.597 | 0.0053 |
